# A search under pressure: TiBe2Se3O10

DFT here is VASP in r²SCAN+rVV10.

S2 at 5 GPa, as DFT relaxed it:
P1; a 4.833, b 6.377, c 6.711, α 116.7, β 93.7, γ 100.2
Ti 0.345 0.912 0.888
Be 0.692 0.501 0.737
Be 0.760 0.311 0.280
Se 0.193 0.464 0.002
Se 0.761 0.810 0.523
Se 0.214 0.150 0.413
O 0.401 0.576 0.843
O 0.708 0.553 0.275
O 0.580 0.276 0.470
O 0.422 0.812 0.577
O 0.095 0.352 0.357
O 0.889 0.721 0.712
O 0.171 0.913 0.147
O 0.664 0.077 0.049
O 0.872 0.394 0.851
O 0.232 0.177 0.875
Ti has 4 O at 1.69–1.98 Å, not counting longer bonds; Be has 4 O at 1.55–1.69 Å; Se has 3 O at 1.67–1.80 Å.

VASP's OSZICAR for S2 at 5 GPa, and the stress from its OUTCAR, to which the script adds a correction for the finite basis (the Pulay stress):
       N       E                     dE             d eps       ncg     rms          rms(c)
DAV:   1    -0.152648938619E+03   -0.15265E+03   -0.28687E+00  8552   0.219E+01    0.249E+00
DAV:   2    -0.152535680786E+03    0.11326E+00   -0.43031E-01 10064   0.129E+01    0.159E+00
DAV:   3    -0.152501346878E+03    0.34334E-01   -0.72092E-02  9732   0.511E+00    0.511E-01
DAV:   4    -0.152500518448E+03    0.82843E-03   -0.17132E-02 10616   0.121E+00    0.210E-01
DAV:   5    -0.152500452765E+03    0.65682E-04   -0.17680E-03  9724   0.495E-01    0.926E-02
DAV:   6    -0.152500497935E+03   -0.45170E-04   -0.43514E-04 10720   0.185E-01    0.220E-02
DAV:   7    -0.152500502581E+03   -0.46461E-05   -0.35790E-05  7168   0.691E-02
   1 F= -.15250050E+03 E0= -.15250050E+03  d E =-.249831E-30
  in kB      46.80718    46.75019    46.71449    -0.01573     0.00805     0.06826
  external pressure =       46.76 kB  Pullay stress =        0.00 kB

S29 at 5 GPa, as DFT relaxed it:
P1; a 5.291, b 6.493, c 6.521, α 115.0, β 100.9, γ 106.7
Ti 0.783 0.896 0.228
Be 0.337 0.259 0.821
Be 0.158 0.630 0.933
Se 0.087 0.706 0.550
Se 0.813 0.174 0.909
Se 0.394 0.165 0.346
O 0.616 0.061 0.452
O 0.672 0.386 0.952
O 0.232 0.224 0.551
O 0.144 0.385 0.959
O 0.937 0.554 0.679
O 0.795 0.731 0.414
O 0.488 0.737 0.972
O 0.248 0.995 0.805
O 0.117 0.860 0.150
O 0.898 0.202 0.190
Ti has 5 O at 1.71–2.04 Å, not counting any longer bonds; Be has 4 O at 1.60–1.67 Å; Se has 3 O at 1.68–1.79 Å.

VASP's OSZICAR for S29 at 5 GPa, and the stress from its OUTCAR, to which the script adds a correction for the finite basis (the Pulay stress):
       N       E                     dE             d eps       ncg     rms          rms(c)
DAV:   1    -0.152564617057E+03   -0.15256E+03   -0.29989E+00 10952   0.234E+01    0.292E+00
DAV:   2    -0.152391119201E+03    0.17350E+00   -0.55901E-01 12368   0.150E+01    0.176E+00
DAV:   3    -0.152347654488E+03    0.43465E-01   -0.89464E-02 12192   0.585E+00    0.527E-01
DAV:   4    -0.152346719778E+03    0.93471E-03   -0.18133E-02 12792   0.124E+00    0.221E-01
DAV:   5    -0.152346645571E+03    0.74208E-04   -0.19254E-03 11704   0.466E-01    0.938E-02
DAV:   6    -0.152346670484E+03   -0.24914E-04   -0.43505E-04 13112   0.211E-01    0.215E-02
DAV:   7    -0.152346679519E+03   -0.90345E-05   -0.63417E-05 10716   0.797E-02    0.120E-02
DAV:   8    -0.152346682149E+03   -0.26302E-05   -0.45862E-06  5248   0.339E-02
   1 F= -.15234668E+03 E0= -.15234668E+03  d E =-.813131E-12
  in kB      46.52058    46.49442    46.59696     0.03397     0.03051     0.03008
  external pressure =       46.54 kB  Pullay stress =        0.00 kB

S81 at 5 GPa, as DFT relaxed it:
P1; a 4.760, b 6.319, c 6.978, α 106.4, β 103.2, γ 108.5
Ti 0.343 0.807 0.997
Be 0.887 0.359 0.682
Be 0.154 0.655 0.359
Se 0.549 0.363 0.963
Se 0.808 0.825 0.628
Se 0.063 0.171 0.303
O 0.782 0.924 0.075
O 0.041 0.379 0.199
O 0.275 0.804 0.223
O 0.247 0.450 0.860
O 0.831 0.195 0.452
O 0.841 0.693 0.394
O 0.415 0.696 0.580
O 0.586 0.217 0.734
O 0.925 0.646 0.756
O 0.336 0.114 0.001
Ti has 4 O at 1.69–2.01 Å, not counting longer bonds; Be has 4 O at 1.55–1.68 Å; Se has 3 O at 1.68–1.77 Å.

VASP's OSZICAR for S81 at 5 GPa, and the stress from its OUTCAR, to which the script adds a correction for the finite basis (the Pulay stress):
       N       E                     dE             d eps       ncg     rms          rms(c)
DAV:   1    -0.152648054259E+03   -0.15265E+03   -0.31414E+00 11152   0.264E+01    0.364E+00
DAV:   2    -0.152354512059E+03    0.29354E+00   -0.87844E-01 12704   0.190E+01    0.219E+00
DAV:   3    -0.152285612569E+03    0.68899E-01   -0.13306E-01 12520   0.732E+00    0.556E-01
DAV:   4    -0.152284485660E+03    0.11269E-02   -0.25964E-02 12816   0.173E+00    0.203E-01
DAV:   5    -0.152284312112E+03    0.17355E-03   -0.25530E-03 12332   0.643E-01    0.101E-01
DAV:   6    -0.152284297666E+03    0.14447E-04   -0.75587E-04 13236   0.342E-01    0.281E-02
DAV:   7    -0.152284305162E+03   -0.74968E-05   -0.96876E-05 10972   0.101E-01    0.153E-02
DAV:   8    -0.152284306979E+03   -0.18170E-05   -0.10379E-05  5692   0.534E-02
   1 F= -.15228431E+03 E0= -.15228431E+03  d E =-.197692E-59
  in kB      46.50301    46.49163    46.48475    -0.01793    -0.00772     0.02285
  external pressure =       46.49 kB  Pullay stress =        0.00 kB

S1 at 5 GPa, as DFT relaxed it:
P1; a 4.374, b 6.871, c 7.290, α 64.4, β 82.1, γ 72.7
Ti 0.665 0.265 0.905
Be 0.813 0.713 0.608
Be 0.761 0.149 0.581
Se 0.402 0.602 0.425
Se 0.175 0.142 0.247
Se 0.350 0.876 0.851
O 0.515 0.962 0.985
O 0.017 0.099 0.749
O 0.481 0.337 0.631
O 0.730 0.683 0.415
O 0.601 0.944 0.631
O 0.926 0.074 0.134
O 0.879 0.280 0.358
O 0.768 0.511 0.813
O 0.166 0.742 0.561
O 0.288 0.360 0.051
Ti has 3 O at 1.70–1.94 Å, not counting longer bonds; Be has 4 O at 1.58–1.65 Å; Se has 3 O at 1.66–1.78 Å.

VASP's OSZICAR for S1 at 5 GPa, and the stress from its OUTCAR, to which the script adds a correction for the finite basis (the Pulay stress):
       N       E                     dE             d eps       ncg     rms          rms(c)
DAV:   1    -0.152702089968E+03   -0.15270E+03   -0.29902E+00 10572   0.248E+01    0.322E+00
DAV:   2    -0.152479395602E+03    0.22269E+00   -0.69434E-01 12392   0.170E+01    0.204E+00
DAV:   3    -0.152420146090E+03    0.59250E-01   -0.12259E-01 12100   0.687E+00    0.540E-01
DAV:   4    -0.152418913567E+03    0.12325E-02   -0.24595E-02 13448   0.157E+00    0.229E-01
DAV:   5    -0.152418867504E+03    0.46063E-04   -0.22977E-03 12016   0.541E-01    0.109E-01
DAV:   6    -0.152418913137E+03   -0.45633E-04   -0.57638E-04 13168   0.234E-01    0.267E-02
DAV:   7    -0.152418921834E+03   -0.86970E-05   -0.67710E-05 11084   0.850E-02    0.136E-02
DAV:   8    -0.152418926796E+03   -0.49613E-05   -0.74696E-06  5848   0.343E-02    0.474E-03
DAV:   9    -0.152418927628E+03   -0.83240E-06   -0.49454E-06  5336   0.363E-02
   1 F= -.15241893E+03 E0= -.15241893E+03  d E =-.526358E-11
  in kB      46.78165    46.71405    46.70427    -0.06757     0.03547    -0.02727
  external pressure =       46.73 kB  Pullay stress =        0.00 kB

TiSe2O6 at 5 GPa, as DFT relaxed it:
P3; a 9.009, b 9.009, c 4.554, α 90.0, β 90.0, γ 120.0
Ti 1a 0.000 0.000 0.473
Ti 1c 0.667 0.333 0.956
Ti 1b 0.333 0.667 0.630
Se 3d 0.242 0.946 0.999
Se 3d 0.951 0.573 0.495
O 3d 0.485 0.325 0.171
O 3d 0.184 0.019 0.695
O 3d 0.056 0.861 0.196
O 3d 0.620 0.475 0.675
O 3d 0.434 0.564 0.385
O 3d 0.542 0.783 0.864
Ti has 6 O at 1.87–2.01 Å; Se has 3 O at 1.70–1.72 Å.

VASP's OSZICAR for TiSe2O6 at 5 GPa, and the stress from its OUTCAR, to which the script adds a correction for the finite basis (the Pulay stress):
       N       E                     dE             d eps       ncg     rms          rms(c)
DAV:   1    -0.278292881181E+03   -0.27829E+03   -0.42999E+00  5310   0.184E+01    0.265E+00
DAV:   2    -0.278150864019E+03    0.14202E+00   -0.53071E-01  5840   0.119E+01    0.142E+00
DAV:   3    -0.278130698893E+03    0.20165E-01   -0.92316E-02  5922   0.426E+00    0.588E-01
DAV:   4    -0.278131604843E+03   -0.90595E-03   -0.16572E-02  5768   0.764E-01    0.118E-01
DAV:   5    -0.278131823978E+03   -0.21913E-03   -0.14812E-03  5880   0.372E-01    0.501E-02
DAV:   6    -0.278131846475E+03   -0.22497E-04   -0.17093E-04  5856   0.117E-01    0.232E-02
DAV:   7    -0.278131849106E+03   -0.26317E-05   -0.16066E-05  3168   0.509E-02
   1 F= -.27813185E+03 E0= -.27813185E+03  d E =-.898309E-55
  in kB      45.68631    45.68631    45.70267     0.00008     0.00000    -0.00000
  external pressure =       45.69 kB  Pullay stress =        0.00 kB

BeSeO3 at 5 GPa, as DFT relaxed it:
P21; a 4.613, b 4.643, c 5.212, α 90.0, β 107.1, γ 90.0
Be 2a 0.635 0.039 0.162
Se 2a 0.814 0.921 0.703
O 2a 0.567 0.835 0.894
O 2a 0.421 0.347 0.605
O 2a 0.011 0.609 0.762
Be has 4 O at 1.59–1.64 Å; Se has 3 O at 1.69–1.76 Å.

VASP's OSZICAR for BeSeO3 at 5 GPa, and the stress from its OUTCAR, to which the script adds a correction for the finite basis (the Pulay stress):
       N       E                     dE             d eps       ncg     rms          rms(c)
DAV:   1    -0.885361758383E+02   -0.88536E+02   -0.18662E+00  5208   0.165E+01    0.130E+00
DAV:   2    -0.885215411707E+02    0.14635E-01   -0.75684E-02  5800   0.286E+00    0.510E-01
DAV:   3    -0.885210411579E+02    0.50001E-03   -0.78098E-03  5216   0.607E-01    0.243E-01
DAV:   4    -0.885208580423E+02    0.18312E-03   -0.16461E-03  5664   0.320E-01    0.600E-02
DAV:   5    -0.885208439017E+02    0.14141E-04   -0.15337E-04  6336   0.170E-01    0.175E-02
DAV:   6    -0.885208496502E+02   -0.57485E-05   -0.37683E-05  5712   0.444E-02    0.979E-03
DAV:   7    -0.885208500186E+02   -0.36834E-06   -0.34611E-06  2856   0.323E-02
   1 F= -.88520850E+02 E0= -.88520850E+02  d E =-.479672E-31
  in kB      47.79043    47.88940    47.88939     0.00000     0.00000     0.09231
  external pressure =       47.86 kB  Pullay stress =        0.00 kB

TiO2 at 5 GPa, as DFT relaxed it:
Pbcn; a 4.506, b 5.452, c 4.856, α 90.0, β 90.0, γ 90.0
Ti 4c 0.500 0.176 0.250
O 8d 0.730 0.116 0.580
Ti has 6 O at 1.86–2.07 Å.

VASP's OSZICAR for TiO2 at 5 GPa, and the stress from its OUTCAR, to which the script adds a correction for the finite basis (the Pulay stress):
       N       E                     dE             d eps       ncg     rms          rms(c)
DAV:   1    -0.146882373570E+03   -0.14688E+03   -0.23860E+00  7760   0.201E+01    0.455E+00
DAV:   2    -0.146506710849E+03    0.37566E+00   -0.83727E-01  8144   0.183E+01    0.248E+00
DAV:   3    -0.146417704603E+03    0.89006E-01   -0.11225E-01  8208   0.617E+00    0.500E-01
DAV:   4    -0.146417235542E+03    0.46906E-03   -0.18397E-02  7952   0.106E+00    0.116E-01
DAV:   5    -0.146416986195E+03    0.24935E-03   -0.12657E-03  8016   0.375E-01    0.687E-02
DAV:   6    -0.146417007096E+03   -0.20901E-04   -0.67887E-05  7424   0.608E-02    0.137E-02
DAV:   7    -0.146417001529E+03    0.55671E-05   -0.10840E-05  4448   0.407E-02    0.596E-03
DAV:   8    -0.146417000090E+03    0.14383E-05   -0.16030E-06  3456   0.264E-02
   1 F= -.14641700E+03 E0= -.14641700E+03  d E =-.258939E-20
  in kB      37.70673    37.85226    37.39215     0.00000     0.00000     0.00000
  external pressure =       37.65 kB  Pullay stress =        0.00 kB
